# Thermal expansion and heat capacity: KSe5Br3N4O3, polymorph F1

The nominal charges in KSe5Br3N4O3 are K +1, Se +4, Br -1, N -3 and O -2.

The phonons here are calculated in the learned interatomic potential that was used for the structure search.

Polymorph F1's values are those of ordering F1-1 (P1, 32 atoms) alone. It stands for 100% of the weight at 300 K, which is its own and that of any other orderings that weren't calculated and are assigned to it. It is periodic, so disorder among the sites isn't included.

## Polymorph F1

The ordering (P1, 32 atoms) was taken from DFT and relaxed again in the learned potential, since phonons need a structure at rest in the forces that are used. Its volume went from 25.466 to 25.603 Å³ per atom, a change of 0.5%, and the furthest that an atom moved within the cell was 0.180 Å. The conventional cell is then a = 7.626, b = 10.605 and c = 11.371 Å, with α = 101.4°, β = 100.1° and γ = 109.6°.

The force constants come from moving each of the 32 atoms of the primitive cell by ±0.02 Å along three axes, in a supercell of 1696 atoms whose shortest repeat is 38.2 Å. On a mesh of 10×8×6 wave vectors, which avoids Γ, the frequencies reach 70.84 THz and average 7.95 THz. As interpolated, the lowest is imaginary, at 0.24i THz, and the 0.16% of the modes that are imaginary or under 0.1 THz are left out of every sum.

The softest interpolated modes were calculated again in supercells that hold their wave vectors, which are given in the conventional cell's reciprocal axes.

| q | Atoms in the supercell | Lowest mode as interpolated (THz) | Calculated directly (THz) |
| --- | --- | --- | --- |
| (−4/9, −1/3, −1/9) | 288 | 0.24i | 0.20i |
| (1/2, 1/2, 0) | 64 | 0.20i | 0.23i |
| (2/5, 2/5, 0) | 160 | 0.23i | 0.20i |

The harmonic modes give the following.

| T (K) | Heat capacity at a fixed cell (J/(K mol of atoms)) | Vibrational entropy (J/(K mol of atoms)) |
| --- | --- | --- |
| 50 | 11.73 | 10.44 |
| 100 | 16.74 | 20.36 |
| 150 | 19.05 | 27.64 |
| 200 | 20.33 | 33.31 |
| 250 | 21.14 | 37.93 |
| 300 | 21.71 | 41.84 |
| 350 | 22.13 | 45.22 |
| 400 | 22.45 | 48.20 |
| 450 | 22.71 | 50.86 |
| 500 | 22.92 | 53.26 |
| 600 | 23.25 | 57.47 |
| 700 | 23.50 | 61.08 |
| 800 | 23.70 | 64.23 |
| 900 | 23.87 | 67.03 |
| 1000 | 24.01 | 69.55 |

As a test, six supercells were drawn from the harmonic phonons' own distribution of displacements, with zero-point motion. This is the rms force that the harmonic constants miss in them, as a share of the whole, at the first of 100, 300 and 600 K where it passes 40%. The test's supercell is smaller than the phonons', and has harmonic constants of its own. A large share need not shift an element's mean frequency much.

| T (K) | All atoms of F1 | N | O | K | Se | Br |
| --- | --- | --- | --- | --- | --- | --- |
| 100 | 98% | 100% | 26% | 32% | 24% | 30% |

Polymorph F1's thermal expansion couldn't be calculated. To first order, warming to 300 K would strain it by 2.7% in the mean and 12.2% along one direction, and that theory is used only up to 1.7% and 3%. On the 10×8×6 mesh that gives the expansion, which can miss softer modes between its points, its lowest interpolated branch reaches 0.24i THz, and so soft a branch can make the strains from warming far too large. With the force constants interpolated between the supercell's own wave vectors, F1 has imaginary modes down to 0.24i THz, which are left out of any sum that meets them. At q = (1/2, 1/2, 0) in the conventional cell's reciprocal axes, interpolation gives 0.20i THz, and a supercell that holds that wave vector gives 0.23i THz. So the potential has a weak instability there, and values that hang on the lowest modes are unsure. In F1 98% of the rms force at 100 K isn't harmonic, so its values at that temperature and above are rough. No separate long-range electric term is added to the phonons, so the splitting of longitudinal from transverse optical modes is missing at Γ and rough near it. Values above room temperature assume that the phase survives.
